# A search for the first reaction for F1-1: Co3Mo5F26

Its self-consistent runs, the preliminary ones and those for corrections included. Energies and band edges depend on the cutoff and k-points, and different programs and functionals share no zero
| Program | Functional | Cutoff (eV) | Cell | Å³/atom | k-points | Energy (eV) | Pressure (GPa) | Largest force (eV/Å) |
| --- | --- | --- | --- | --- | --- | --- | --- | --- |
| VASP | r2scan+rvv10 (spin) | 500 | Mo4F20 | 14.004 | 9 | −227.43891 |  | 0.3297 |
| VASP | r2scan+rvv10 (spin) | 600 | Mo4F20 | 13.338 | 9 | −227.47982 | −0.033 | 0.0241 |
| VASP | r2scan+rvv10 (spin) | 600 | Mo4F20 | 13.338 | 34 | −227.47934 | −0.067 | 0.0242 |
| VASP | r2scan+rvv10 | 500 | Mo4F20 | 13.338 | 14 | −226.17374 |  | 0.6537 |
| VASP | r2scan+rvv10 (spin) | 500 | Mo4F20 | 13.338 | 14 | −227.50679 |  | 0.0232 |
| VASP | r2scan+rvv10 (spin) | 500 | Mo4F20 | 13.338 | 14 | −227.61732 |  | 0.2264 |
| VASP | r2scan+rvv10 (spin) | 500 | Mo4F20 | 13.338 | 19 | −227.55127 |  | 0.1337 |
| VASP | r2scan+rvv10 (spin) | 600 | Mo4F20 | 13.338 | 24 | −227.58987 | −0.290 | 0.2327 |
| VASP | r2scan+rvv10 (spin) | 500 | Mo2F6 | 13.770 | 10 | −90.77769 |  | 0.5254 |
| VASP | r2scan+rvv10 (spin) | 600 | Mo2F6 | 13.277 | 6 | −90.96695 | −0.129 | 0.0113 |
| VASP | r2scan+rvv10 | 500 | Mo2F6 | 13.277 | 10 | −87.53663 |  | 0.4971 |
| VASP | r2scan+rvv10 (spin) | 500 | Mo2F6 | 13.277 | 10 | −90.98574 |  | 0.0025 |
| VASP | r2scan+rvv10 (spin) | 500 | Mo2F6 | 13.277 | 10 | −91.04104 |  | 0.0966 |
| VASP | r2scan+rvv10 (spin) | 500 | Mo4F12 | 13.277 | 16 | −182.00778 |  | 0.1097 |
| VASP | r2scan+rvv10 (spin) | 500 | Mo2F6 | 13.277 | 13 | −90.98682 |  | 0.0016 |
| VASP | r2scan+rvv10 (spin) | 500 | Mo4F12 | 13.277 | 16 | −182.04532 |  | 0.0914 |
| VASP | r2scan+rvv10 (spin) | 600 | Mo2F6 | 13.277 | 28 | −91.02405 | −0.836 | 0.1030 |
| VASP | r2scan+rvv10 (spin) | 500 | Co1Mo1F6 | 12.900 | 14 | −77.17605 |  | 0.1025 |
| VASP | r2scan+rvv10 (spin) | 600 | Co1Mo1F6 | 12.525 | 18 | −77.68473 | 0.217 | 0.0330 |
| VASP | r2scan+rvv10 (spin) | 600 | Co1Mo1F6 | 12.525 | 40 | −77.23046 | −0.192 | 0.0865 |
| VASP | r2scan+rvv10 | 500 | Co1Mo1F6 | 12.525 | 30 | −75.30320 |  | 0.3830 |
| VASP | r2scan+rvv10 (spin) | 500 | Co1Mo1F6 | 12.525 | 30 | −77.20940 |  | 0.0932 |
| VASP | r2scan+rvv10 (spin) | 500 | Co1Mo1F6 | 12.525 | 30 | −76.87862 |  | 0.2607 |
| VASP | r2scan+rvv10 (spin) | 500 | Co1Mo1F6 | 12.525 | 30 | −77.78345 |  | 0.0364 |
| VASP | r2scan+rvv10 (spin) | 500 | Co2Mo2F12 | 12.525 | 52 | −155.40467 |  | 0.1014 |
| VASP | r2scan+rvv10 (spin) | 500 | Co1Mo1F6 | 12.525 | 36 | −77.20662 |  | 0.0873 |
| VASP | r2scan+rvv10 (spin) | 500 | Co2Mo2F12 | 12.525 | 15 | −154.58247 |  | 0.4532 |
| VASP | r2scan+rvv10 (spin) | 500 | Co2Mo2F12 | 12.525 | 52 | −154.83948 |  | 0.4315 |
| VASP | r2scan+rvv10 (spin) | 500 | Co2Mo2F12 | 12.525 | 52 | −155.46025 |  | 0.1974 |
| VASP | r2scan+rvv10 (spin) | 600 | Co1Mo1F6 | 12.425 | 14 | −77.80606 | −0.088 | 0.0006 |
| VASP | r2scan+rvv10 (spin) | 600 | Co1Mo1F6 | 12.425 | 40 | −77.45548 | −1.536 | 0.1847 |
| VASP | r2scan+rvv10 (spin) | 600 | Co1Mo1F6 | 12.425 | 78 | −77.80630 | −0.081 | 0.0006 |
| VASP | r2scan+rvv10 (spin) | 500 | F4 | 16.223 | 26 | −11.47967 |  | 0.2208 |
| VASP | r2scan+rvv10 | 600 | F4 | 12.838 | 18 | −11.53377 | −0.118 | 0.0324 |
| VASP | r2scan+rvv10 | 600 | F4 | 12.972 | 21 | −11.53539 | −0.005 | 0.0042 |
| VASP | r2scan+rvv10 | 600 | F4 | 12.972 | 105 | −11.53610 | −0.055 | 0.0040 |
| VASP | r2scan+rvv10 (spin) | 500 | Mg2F4 | 10.788 | 20 | −42.61829 |  | 0.0567 |
| VASP | r2scan+rvv10 | 600 | Mg2F4 | 10.663 | 16 | −42.62235 | −0.072 | 0.0026 |
| VASP | r2scan+rvv10 | 600 | Mg2F4 | 10.663 | 63 | −42.62247 | −0.071 | 0.0030 |
| VASP | r2scan+rvv10 (spin) | 500 | Mg2F4 | 10.794 | 15 | −42.63151 |  | 0.0286 |
| VASP | r2scan+rvv10 | 600 | Mg2F4 | 10.663 | 12 | −42.62252 | −0.068 | 0.0003 |
| VASP | r2scan+rvv10 | 600 | Mg2F4 | 10.663 | 42 | −42.62253 | −0.066 | 0.0005 |
| VASP | r2scan+rvv10 (spin) | 500 | Mg4F8 | 10.657 | 12 | −85.18951 |  | 0.0199 |
| VASP | r2scan+rvv10 | 600 | Mg4F8 | 10.514 | 12 | −85.16950 | −0.092 | 0.0021 |
| VASP | r2scan+rvv10 | 600 | Mg4F8 | 10.514 | 39 | −85.16970 | −0.090 | 0.0026 |
| VASP | r2scan+rvv10 (spin) | 500 | Mg1Mo1F6 | 13.083 | 14 | −72.78976 |  | 0.1172 |
| VASP | r2scan+rvv10 (spin) | 600 | Mg1Mo1F6 | 12.508 | 14 | −72.79730 | −0.011 | 0.0054 |
| VASP | r2scan+rvv10 (spin) | 600 | Mg1Mo1F6 | 12.508 | 40 | −72.79841 | 0.083 | 0.0050 |
| VASP | r2scan+rvv10 | 500 | Mg1Mo1F6 | 12.508 | 18 | −71.52086 |  | 0.0772 |
| VASP | r2scan+rvv10 (spin) | 500 | Mg1Mo1F6 | 12.508 | 18 | −72.80577 |  | 0.0161 |
| VASP | r2scan+rvv10 (spin) | 500 | Mg2Mo2F12 | 12.508 | 28 | −145.61166 |  | 0.0324 |
| VASP | r2scan+rvv10 (spin) | 500 | Mg1Mo1F6 | 12.508 | 20 | −72.80789 |  | 0.0162 |
| VASP | r2scan+rvv10 (spin) | 500 | Mg2Mo2F12 | 12.508 | 9 | −145.62228 |  | 0.0201 |
